# A search for the first reaction for S1: Ba2AuF7

Its self-consistent runs, the preliminary ones and those for corrections included. Energies and band edges depend on the cutoff and k-points, and different programs and functionals share no zero
| Program | Functional | Cutoff (eV) | Cell | Å³/atom | k-points | Energy (eV) | Pressure (GPa) | Largest force (eV/Å) |
| --- | --- | --- | --- | --- | --- | --- | --- | --- |
| VASP | r2scan+rvv10 (spin) | 500 | Ba1F2 | 19.762 | 10 | −45.63153 |  | 0.0000 |
| VASP | r2scan+rvv10 | 600 | Ba1F2 | 19.520 | 8 | −45.62520 | 0.014 | 0.0000 |
| VASP | r2scan+rvv10 | 600 | Ba1F2 | 19.520 | 20 | −45.62528 | −0.003 | 0.0000 |
| VASP | r2scan+rvv10 (spin) | 500 | Ba2Au4F16 | 16.713 | 6 | −343.55286 |  | 0.1483 |
| VASP | r2scan+rvv10 | 600 | Ba2Au4F16 | 15.686 | 6 | −343.65658 | 0.003 | 0.0116 |
| VASP | r2scan+rvv10 | 600 | Ba2Au4F16 | 15.686 | 14 | −343.65633 | −0.092 | 0.0125 |
| VASP | r2scan+rvv10 (spin) | 500 | Mg4O8 | 9.434 | 8 | −85.56784 |  | 0.1088 |
| VASP | r2scan+rvv10 | 600 | Mg4O8 | 9.289 | 6 | −85.58660 | 0.085 | 0.0065 |
| VASP | r2scan+rvv10 | 600 | Mg4O8 | 9.289 | 22 | −85.58614 | 0.089 | 0.0067 |
| VASP | r2scan+rvv10 (spin) | 500 | Mg1O1 | 9.263 | 16 | −15.89598 |  | 0.0000 |
| VASP | r2scan+rvv10 | 600 | Mg1O1 | 9.173 | 16 | −15.89379 | 0.041 | 0.0000 |
| VASP | r2scan+rvv10 | 600 | Mg1O1 | 9.173 | 47 | −15.89402 | 0.042 | 0.0000 |
| VASP | r2scan+rvv10 (spin) | 500 | Mg12O12 | 9.341 | 7 | −189.66485 |  | 0.0317 |
| VASP | r2scan+rvv10 | 600 | Mg12O12 | 9.227 | 6 | −189.64492 | 0.024 | 0.0032 |
| VASP | r2scan+rvv10 | 600 | Mg12O12 | 9.227 | 14 | −189.64770 | 0.016 | 0.0028 |
| VASP | r2scan+rvv10 (spin) | 500 | Mg8O8 | 9.372 | 8 | −126.07959 |  | 0.0653 |
| VASP | r2scan+rvv10 | 600 | Mg8O8 | 9.251 | 8 | −126.07333 | 0.035 | 0.0068 |
| VASP | r2scan+rvv10 | 600 | Mg8O8 | 9.251 | 21 | −126.07379 | 0.041 | 0.0067 |
| VASP | r2scan+rvv10 (spin) | 500 | Au4O6 | 13.332 | 12 | −233.86840 |  | 0.1084 |
| VASP | r2scan+rvv10 | 600 | Au4O6 | 12.980 | 10 | −233.91433 | 0.123 | 0.0070 |
| VASP | r2scan+rvv10 | 600 | Au4O6 | 12.980 | 44 | −233.91465 | 0.136 | 0.0080 |
| VASP | r2scan+rvv10 (spin) | 500 | Mg1Ba2F6 | 14.753 | 12 | −112.72923 |  | 0.0211 |
| VASP | r2scan+rvv10 | 600 | Mg1Ba2F6 | 14.519 | 6 | −112.72470 | 0.004 | 0.0009 |
| VASP | r2scan+rvv10 | 600 | Mg1Ba2F6 | 14.519 | 22 | −112.72373 | −0.040 | 0.0011 |
| VASP | r2scan+rvv10 (spin) | 500 | Ba4F8 | 17.914 | 10 | −182.44329 |  | 0.0223 |
| VASP | r2scan+rvv10 | 600 | Ba4F8 | 17.558 | 8 | −182.44201 | 0.010 | 0.0231 |
| VASP | r2scan+rvv10 | 600 | Ba4F8 | 17.558 | 28 | −182.44258 | −0.004 | 0.0231 |
| VASP | r2scan+rvv10 (spin) | 500 | Ba6Mg7F26 | 13.628 | 6 | −423.88204 |  | 0.0934 |
| VASP | r2scan+rvv10 | 600 | Ba6Mg7F26 | 13.384 | 6 | −423.81969 | 0.012 | 0.0046 |
| VASP | r2scan+rvv10 | 600 | Ba6Mg7F26 | 13.384 | 12 | −423.82351 | 0.002 | 0.0049 |
| VASP | r2scan+rvv10 (spin) | 500 | Ba4Mg6F20 | 13.174 | 6 | −311.13678 |  | 0.0802 |
| VASP | r2scan+rvv10 | 600 | Ba4Mg6F20 | 12.948 | 4 | −311.09145 | 0.031 | 0.0123 |
| VASP | r2scan+rvv10 | 600 | Ba4Mg6F20 | 12.948 | 21 | −311.09183 | −0.025 | 0.0125 |
